# More states and competing phases in DFT: Ga2Ir3Pb3O12

DFT here is VASP in r²SCAN+rVV10.

S211, as DFT relaxed it:
P1; a 5.278, b 7.027, c 7.083, α 65.8, β 88.3, γ 86.7
Ga 0.269 0.900 0.131
Ga 0.763 0.078 0.365
Ir 0.239 0.432 0.607
Ir 0.756 0.088 0.878
Ir 0.259 0.940 0.612
Pb 0.800 0.574 0.396
Pb 0.750 0.628 0.863
Pb 0.260 0.365 0.127
O 0.595 0.842 0.533
O 0.816 0.359 0.236
O 0.345 0.227 0.487
O 0.176 0.644 0.728
O 0.104 0.984 0.337
O 0.396 0.624 0.322
O 0.914 0.044 0.647
O 0.588 0.362 0.726
O 0.946 0.819 0.066
O 0.562 0.077 0.131
O 0.077 0.232 0.882
O 0.445 0.912 0.879
Ga has 5 O at 1.84–2.09 Å; Ir has 5 or 6 O at 1.92–2.10 Å; Pb has 4 to 7 O at 2.18–2.83 Å; Ir–Pb contacts of 2.70 Å.

The relaxation of S211 on the coarser k-mesh, printed by the script:
step   energy/eV  volume/Å³  force/(eV/Å)  pressure/GPa  cycles
   1  -440.70862    236.533         0.453         2.027      34
   2  -440.74901    239.234        0.0458         0.025      17
   3  -440.74973    239.213        0.0143        -0.009      18

VASP's OSZICAR for S211, on the final 6×5×5 k-mesh:
       N       E                     dE             d eps       ncg     rms          rms(c)
DAV:   1     0.466595586637E+04    0.46660E+04   -0.10251E+05 50512   0.292E+03
DAV:   2     0.824536284259E+03   -0.38414E+04   -0.35640E+04 47256   0.121E+03
DAV:   3    -0.310568936336E+03   -0.11351E+04   -0.10605E+04 48576   0.597E+02
DAV:   4    -0.523909579448E+03   -0.21334E+03   -0.20310E+03 65764   0.321E+02
DAV:   5    -0.539603663696E+03   -0.15694E+02   -0.14901E+02 68376   0.851E+01
DAV:   6    -0.540543698643E+03   -0.94003E+00   -0.90439E+00 73160   0.175E+01    0.109E+02
DAV:   7    -0.438115550380E+03    0.10243E+03   -0.61130E+01 62728   0.432E+01    0.774E+01
DAV:   8    -0.440072697690E+03   -0.19571E+01   -0.24502E+01 72368   0.276E+01    0.565E+01
DAV:   9    -0.440601822587E+03   -0.52912E+00   -0.26555E+00 62824   0.979E+00    0.435E+01
DAV:  10    -0.440521405960E+03    0.80417E-01   -0.17226E+00 63712   0.879E+00    0.173E+01
DAV:  11    -0.440712627004E+03   -0.19122E+00   -0.50258E-01 64744   0.484E+00    0.649E+00
DAV:  12    -0.440735623141E+03   -0.22996E-01   -0.20365E-01 69704   0.249E+00    0.334E+00
DAV:  13    -0.440752509075E+03   -0.16886E-01   -0.73838E-02 68104   0.151E+00    0.221E+00
DAV:  14    -0.440759045923E+03   -0.65368E-02   -0.41838E-02 70992   0.115E+00    0.136E+00
DAV:  15    -0.440760230307E+03   -0.11844E-02   -0.13675E-02 65256   0.536E-01    0.922E-01
DAV:  16    -0.440761460987E+03   -0.12307E-02   -0.98320E-03 67864   0.523E-01    0.676E-01
DAV:  17    -0.440762217006E+03   -0.75602E-03   -0.36641E-03 67864   0.218E-01    0.593E-01
DAV:  18    -0.440763453889E+03   -0.12369E-02   -0.11879E-02 63608   0.314E-01    0.396E-01
DAV:  19    -0.440764244902E+03   -0.79101E-03   -0.29805E-03 63648   0.175E-01    0.341E-01
DAV:  20    -0.440765396577E+03   -0.11517E-02   -0.15921E-02 56472   0.301E-01    0.256E-01
DAV:  21    -0.440766021276E+03   -0.62470E-03   -0.19560E-03 62432   0.166E-01    0.179E-01
DAV:  22    -0.440766403684E+03   -0.38241E-03   -0.23009E-03 56552   0.137E-01    0.142E-01
DAV:  23    -0.440765912901E+03    0.49078E-03   -0.15164E-02 56232   0.316E-01    0.196E-01
DAV:  24    -0.440766486445E+03   -0.57354E-03   -0.43580E-03 52416   0.202E-01    0.867E-02
DAV:  25    -0.440766426672E+03    0.59773E-04   -0.27851E-03 51960   0.137E-01    0.134E-01
DAV:  26    -0.440766487355E+03   -0.60683E-04   -0.58847E-03 49208   0.214E-01    0.586E-02
DAV:  27    -0.440766632215E+03   -0.14486E-03   -0.20351E-04 53376   0.651E-02    0.456E-02
DAV:  28    -0.440766658942E+03   -0.26726E-04   -0.67945E-05 38416   0.305E-02    0.264E-02
DAV:  29    -0.440766669718E+03   -0.10777E-04   -0.48969E-05 36900   0.246E-02    0.279E-02
DAV:  30    -0.440766673692E+03   -0.39742E-05   -0.73832E-05 48524   0.344E-02    0.198E-02
DAV:  31    -0.440766676273E+03   -0.25806E-05   -0.14591E-05 30100   0.202E-02
   1 F= -.44076668E+03 E0= -.44074927E+03  d E =-.348086E-01  mag=     0.3369

F1-2, as DFT relaxed it:
P1; a 5.625, b 7.241, c 7.267, α 118.9, β 93.7, γ 104.9
Ga 0.988 0.512 0.707
Ga 0.029 0.025 0.216
Ir 0.480 0.480 0.492
Ir 0.501 0.481 0.996
Ir 0.495 0.974 0.989
Pb 0.943 0.508 0.175
Pb 0.981 0.988 0.728
Pb 0.513 0.994 0.475
O 0.845 0.591 0.506
O 0.100 0.895 0.377
O 0.111 0.330 0.471
O 0.629 0.818 0.116
O 0.127 0.416 0.877
O 0.114 0.825 0.928
O 0.511 0.786 0.693
O 0.362 0.547 0.265
O 0.862 0.134 0.065
O 0.401 0.151 0.867
O 0.627 0.422 0.716
O 0.422 0.160 0.273
Ga has 5 or 6 O at 1.89–2.20 Å; Ir has 5 or 6 O at 1.93–2.08 Å; Pb has 4 to 7 O at 2.21–2.61 Å; Ir–Pb contacts of 2.65 Å.

The relaxation of F1-2 on the coarser k-mesh, printed by the script:
step   energy/eV  volume/Å³  force/(eV/Å)  pressure/GPa  cycles
   1  -441.25459    240.908        0.2498         2.235      29
   2  -441.29679    243.968        0.0564        -0.019      15
   3  -441.29733    243.986        0.0106          0.25      12
   4  -441.29735    244.378        0.0418        -0.191      17
   5  -441.29765    244.184        0.0058        -0.043      14

VASP's OSZICAR for F1-2, on the final 6×6×6 k-mesh:
       N       E                     dE             d eps       ncg     rms          rms(c)
DAV:   1     0.360974705876E+04    0.36097E+04   -0.11284E+05 86940   0.266E+03
DAV:   2     0.328896597711E+03   -0.32809E+04   -0.30239E+04 79665   0.104E+03
DAV:   3    -0.436366796785E+03   -0.76526E+03   -0.71483E+03 81465   0.476E+02
DAV:   4    -0.535906431088E+03   -0.99540E+02   -0.97459E+02102570   0.229E+02
DAV:   5    -0.540356742118E+03   -0.44503E+01   -0.44201E+01 97830   0.422E+01
DAV:   6    -0.540604089160E+03   -0.24735E+00   -0.24688E+00114300   0.803E+00    0.109E+02
DAV:   7    -0.438201829274E+03    0.10240E+03   -0.94598E+01 95850   0.400E+01    0.781E+01
DAV:   8    -0.440605605113E+03   -0.24038E+01   -0.27117E+01115410   0.241E+01    0.572E+01
DAV:   9    -0.441055234234E+03   -0.44963E+00   -0.28355E+00 97560   0.912E+00    0.432E+01
DAV:  10    -0.441071869959E+03   -0.16636E-01   -0.27542E+00105465   0.929E+00    0.156E+01
DAV:  11    -0.441286137479E+03   -0.21427E+00   -0.12003E+00 93990   0.511E+00    0.609E+00
DAV:  12    -0.441289400243E+03   -0.32628E-02   -0.31836E-01107805   0.277E+00    0.314E+00
DAV:  13    -0.441311506322E+03   -0.22106E-01   -0.70064E-02107085   0.171E+00    0.202E+00
DAV:  14    -0.441317877755E+03   -0.63714E-02   -0.24156E-02111705   0.865E-01    0.107E+00
DAV:  15    -0.441318128482E+03   -0.25073E-03   -0.42304E-03105000   0.351E-01    0.854E-01
DAV:  16    -0.441318334207E+03   -0.20573E-03   -0.23481E-03112995   0.260E-01    0.601E-01
DAV:  17    -0.441317410015E+03    0.92419E-03   -0.19178E-03109800   0.276E-01    0.242E-01
DAV:  18    -0.441317396281E+03    0.13734E-04   -0.70754E-04102735   0.131E-01    0.156E-01
DAV:  19    -0.441317325152E+03    0.71129E-04   -0.15647E-04 98985   0.726E-02    0.109E-01
DAV:  20    -0.441317223488E+03    0.10166E-03   -0.69836E-05 87675   0.458E-02    0.635E-02
DAV:  21    -0.441317296816E+03   -0.73327E-04   -0.15384E-05 56895   0.275E-02    0.434E-02
DAV:  22    -0.441317232131E+03    0.64684E-04   -0.15002E-05 48660   0.223E-02    0.210E-02
DAV:  23    -0.441317263637E+03   -0.31506E-04   -0.35289E-06 48630   0.178E-02    0.157E-02
DAV:  24    -0.441317245466E+03    0.18172E-04   -0.43409E-06 48870   0.147E-02    0.105E-02
DAV:  25    -0.441317254505E+03   -0.90393E-05   -0.38931E-06 49395   0.138E-02    0.712E-03
DAV:  26    -0.441317246419E+03    0.80856E-05   -0.62538E-06 49440   0.149E-02    0.709E-03
DAV:  27    -0.441317246908E+03   -0.48890E-06   -0.40445E-06 49770   0.159E-02
   1 F= -.44131725E+03 E0= -.44130356E+03  d E =-.273771E-01  mag=    -0.3604

F1-3, as DFT relaxed it:
P1; a 5.610, b 7.326, c 7.330, α 60.6, β 71.7, γ 74.7
Ga 0.016 0.185 0.288
Ga 0.994 0.214 0.778
Ir 0.967 0.684 0.305
Ir 0.495 0.000 0.513
Ir 0.480 0.014 0.011
Pb 0.968 0.738 0.786
Pb 0.529 0.531 0.480
Pb 0.497 0.487 0.027
O 0.867 0.899 0.428
O 0.112 0.485 0.573
O 0.107 0.089 0.589
O 0.639 0.281 0.817
O 0.078 0.481 0.171
O 0.123 0.184 0.997
O 0.388 0.092 0.246
O 0.381 0.716 0.675
O 0.842 0.890 0.035
O 0.333 0.745 0.192
O 0.652 0.268 0.361
O 0.559 0.933 0.783
Ga has 4 or 6 O at 1.85–2.15 Å; Ir has 5 or 6 O at 1.92–2.08 Å; Pb has 5 or 6 O at 2.19–2.66 Å; Ir–Pb contacts of 2.65 Å.

The relaxation of F1-3 on the coarser k-mesh, printed by the script:
step    energy/eV  volume/Å³  force/(eV/Å)  pressure/GPa  cycles
   1  -1323.80607    731.908        0.2695         2.138      27
   2  -1323.93273     740.58        0.0556         0.036      17
   3  -1323.93509    740.774        0.0537        -0.052      16
   4    -1323.937      740.6        0.0043         0.011      16

VASP's OSZICAR for F1-3, on the final 4×4×3 k-mesh:
       N       E                     dE             d eps       ncg     rms          rms(c)
DAV:   1     0.157449781555E+05    0.15745E+05   -0.27724E+05 47796   0.289E+03
DAV:   2     0.322310951368E+04   -0.12522E+05   -0.11608E+05 45816   0.118E+03
DAV:   3    -0.719763802580E+03   -0.39429E+04   -0.36695E+04 48444   0.641E+02
DAV:   4    -0.154141174902E+04   -0.82165E+03   -0.77028E+03 68172   0.338E+02
DAV:   5    -0.161563247832E+04   -0.74221E+02   -0.69237E+02 70260   0.106E+02
DAV:   6    -0.162164040441E+04   -0.60079E+01   -0.56534E+01 71856   0.253E+01    0.191E+02
DAV:   7    -0.131434227211E+04    0.30730E+03   -0.16994E+02 64296   0.437E+01    0.134E+02
DAV:   8    -0.132308763795E+04   -0.87454E+01   -0.78180E+01 72708   0.311E+01    0.990E+01
DAV:   9    -0.132396022156E+04   -0.87258E+00   -0.79238E+00 68016   0.111E+01    0.750E+01
DAV:  10    -0.132312038332E+04    0.83984E+00   -0.75167E+00 66732   0.994E+00    0.245E+01
DAV:  11    -0.132399139883E+04   -0.87102E+00   -0.29939E+00 68748   0.709E+00    0.993E+00
DAV:  12    -0.132387341663E+04    0.11798E+00   -0.48306E-01 72096   0.272E+00    0.520E+00
DAV:  13    -0.132393858536E+04   -0.65169E-01   -0.29216E-01 70176   0.189E+00    0.292E+00
DAV:  14    -0.132395255029E+04   -0.13965E-01   -0.69375E-02 71052   0.859E-01    0.178E+00
DAV:  15    -0.132395422569E+04   -0.16754E-02   -0.14409E-02 70008   0.409E-01    0.160E+00
DAV:  16    -0.132395689799E+04   -0.26723E-02   -0.83087E-03 71604   0.314E-01    0.120E+00
DAV:  17    -0.132396050660E+04   -0.36086E-02   -0.14342E-02 70560   0.387E-01    0.632E-01
DAV:  18    -0.132396275938E+04   -0.22528E-02   -0.56937E-03 70380   0.221E-01    0.631E-01
DAV:  19    -0.132396375679E+04   -0.99741E-03   -0.15659E-03 63048   0.102E-01    0.600E-01
DAV:  20    -0.132396510117E+04   -0.13444E-02   -0.31195E-03 59268   0.146E-01    0.408E-01
DAV:  21    -0.132396611860E+04   -0.10174E-02   -0.36797E-03 66036   0.168E-01    0.232E-01
DAV:  22    -0.132396627583E+04   -0.15723E-03   -0.25524E-03 67308   0.149E-01    0.941E-02
DAV:  23    -0.132396632164E+04   -0.45807E-04   -0.37469E-04 62148   0.613E-02    0.673E-02
DAV:  24    -0.132396633748E+04   -0.15846E-04   -0.47372E-05 37044   0.262E-02
   1 F= -.13239663E+04 E0= -.13239406E+04  d E =-.514868E-01  mag=    -2.3276

F1-4, as DFT relaxed it:
P1; a 7.934, b 8.952, c 10.559, α 99.2, β 94.7, γ 96.2
Ga 0.877 0.689 0.593
Ga 0.737 0.532 0.253
Ga 0.555 0.362 0.931
Ga 0.398 0.204 0.588
Ga 0.211 0.024 0.259
Ga 0.065 0.867 0.926
Ir 0.908 0.218 0.090
Ir 0.342 0.831 0.675
Ir 0.673 0.671 0.842
Ir 0.515 0.504 0.503
Ir 0.349 0.336 0.176
Ir 0.191 0.172 0.835
Ir 0.675 0.160 0.336
Ir 0.013 0.000 0.509
Ir 0.846 0.840 0.172
Pb 0.425 0.690 0.090
Pb 0.824 0.343 0.675
Pb 0.090 0.349 0.417
Pb 0.569 0.908 0.421
Pb 0.005 0.470 0.007
Pb 0.502 0.017 0.015
Pb 0.765 0.021 0.760
Pb 0.236 0.574 0.751
Pb 0.158 0.677 0.348
O 0.469 0.552 0.887
O 0.467 0.010 0.606
O 0.885 0.793 0.790
O 0.245 0.955 0.835
O 0.994 0.518 0.605
O 0.736 0.577 0.432
O 0.678 0.570 0.661
O 0.552 0.845 0.795
O 0.656 0.748 0.254
O 0.116 0.378 0.824
O 0.762 0.483 0.885
O 0.699 0.797 0.011
O 0.130 0.217 0.206
O 0.132 0.673 0.943
O 0.557 0.456 0.123
O 0.915 0.631 0.174
O 0.692 0.200 0.970
O 0.419 0.247 0.771
O 0.353 0.240 0.993
O 0.242 0.518 0.144
O 0.325 0.409 0.586
O 0.771 0.047 0.182
O 0.441 0.149 0.228
O 0.364 0.452 0.348
O 0.807 0.879 0.554
O 0.820 0.333 0.249
O 0.219 0.121 0.449
O 0.580 0.287 0.493
O 0.328 0.851 0.278
O 0.068 0.920 0.104
O 0.008 0.899 0.329
O 0.887 0.169 0.456
O 0.998 0.096 0.931
O 0.436 0.716 0.519
O 0.113 0.822 0.566
O 0.034 0.119 0.680
Ga has 5 or 6 O at 1.86–2.17 Å; Ir has 5 or 6 O at 1.91–2.19 Å; Pb has 4 to 7 O at 2.17–2.67 Å; Ir–Pb contacts of 2.61–2.64 Å.

The relaxation of F1-4 on the coarser k-mesh, printed by the script:
step    energy/eV  volume/Å³  force/(eV/Å)  pressure/GPa  cycles
   1  -1323.35191    722.908        0.3084         2.241      26
   2  -1323.48194    732.034        0.0608         0.025      21
   3  -1323.48485    732.268        0.0198        -0.018      20

VASP's OSZICAR for F1-4, on the final 4×4×3 k-mesh:
       N       E                     dE             d eps       ncg     rms          rms(c)
DAV:   1    -0.132560977443E+04   -0.13256E+04   -0.22141E+01 28185   0.188E+01    0.212E+01
DAV:   2    -0.132990947201E+04   -0.42997E+01   -0.77262E+01 32400   0.214E+01    0.338E+01
DAV:   3    -0.132349151818E+04    0.64180E+01   -0.20785E+01 29835   0.108E+01    0.119E+01
DAV:   4    -0.132354952370E+04   -0.58006E-01   -0.36892E+00 33420   0.460E+00    0.924E+00
DAV:   5    -0.132351566731E+04    0.33856E-01   -0.11036E+00 34380   0.256E+00    0.711E+00
DAV:   6    -0.132357240137E+04   -0.56734E-01   -0.55583E-01 34215   0.182E+00    0.537E+00
DAV:   7    -0.132356126820E+04    0.11133E-01   -0.91210E-01 33225   0.192E+00    0.330E+00
DAV:   8    -0.132353017174E+04    0.31096E-01   -0.42225E-01 35205   0.134E+00    0.184E+00
DAV:   9    -0.132352444329E+04    0.57285E-02   -0.13049E-01 35325   0.848E-01    0.154E+00
DAV:  10    -0.132352335081E+04    0.10925E-02   -0.20647E-02 36090   0.359E-01    0.141E+00
DAV:  11    -0.132352379348E+04   -0.44267E-03   -0.51300E-03 37515   0.184E-01    0.160E+00
DAV:  12    -0.132352453392E+04   -0.74044E-03   -0.60131E-03 33330   0.253E-01    0.234E+00
DAV:  13    -0.132352313885E+04    0.13951E-02   -0.57944E-03 34905   0.238E-01    0.136E+00
DAV:  14    -0.132351915579E+04    0.39831E-02   -0.60299E-03 34065   0.212E-01    0.589E-01
DAV:  15    -0.132351801608E+04    0.11397E-02   -0.20009E-03 35730   0.121E-01    0.867E-01
DAV:  16    -0.132351755200E+04    0.46408E-03   -0.69728E-04 30375   0.705E-02    0.896E-01
DAV:  17    -0.132351732913E+04    0.22287E-03   -0.43270E-04 29550   0.778E-02    0.782E-01
DAV:  18    -0.132351751220E+04   -0.18307E-03   -0.35658E-04 30045   0.631E-02    0.577E-01
DAV:  19    -0.132351767515E+04   -0.16295E-03   -0.17019E-04 24180   0.424E-02    0.437E-01
DAV:  20    -0.132351789692E+04   -0.22177E-03   -0.43017E-05 17745   0.307E-02    0.309E-01
DAV:  21    -0.132351819757E+04   -0.30065E-03   -0.10869E-04 24000   0.296E-02    0.155E-01
DAV:  22    -0.132351841371E+04   -0.21614E-03   -0.19085E-05 15615   0.197E-02    0.488E-02
DAV:  23    -0.132351858587E+04   -0.17216E-03   -0.17596E-05 15690   0.177E-02    0.421E-02
DAV:  24    -0.132351855416E+04    0.31706E-04   -0.88935E-06 15540   0.204E-02    0.255E-02
DAV:  25    -0.132351851056E+04    0.43603E-04   -0.35341E-06 15240   0.109E-02    0.696E-03
DAV:  26    -0.132351851071E+04   -0.14553E-06   -0.22915E-06 14670   0.809E-03
   1 F= -.13235185E+04 E0= -.13234842E+04  d E =-.685301E-01

IrPbO3, as DFT relaxed it:
Fd-3m (origin choice 1); a 10.227, b 10.227, c 10.227, α 90.0, β 90.0, γ 90.0
Ir 16c 0.125 0.125 0.125
Pb 16d 0.125 0.625 0.125
O 48f 0.049 0.250 0.250
Ir has 6 O at 1.97 Å; Pb has 6 O at 2.53 Å.

The relaxation of IrPbO3 on the coarser k-mesh, printed by the script:
step   energy/eV  volume/Å³  force/(eV/Å)  pressure/GPa  cycles
   1  -523.07477    265.461        0.0008         1.181       9
   2  -523.08026    267.139        0.0006         0.251      11
   3  -523.07942    267.602        0.0006         -0.19      15
   4  -523.07989    267.405        0.0004        -0.084      14

VASP's OSZICAR for IrPbO3, on the final 6×6×6 k-mesh:
       N       E                     dE             d eps       ncg     rms          rms(c)
DAV:   1    -0.523279346753E+03   -0.52328E+03   -0.40514E+00  6144   0.148E+01    0.668E+00
DAV:   2    -0.523141509817E+03    0.13784E+00   -0.73155E-01  7488   0.563E+00    0.544E+00
DAV:   3    -0.523149070134E+03   -0.75603E-02   -0.47669E-02  6832   0.151E+00    0.408E+00
DAV:   4    -0.523156247929E+03   -0.71778E-02   -0.26659E-02  6880   0.153E+00    0.707E-01
DAV:   5    -0.523151547232E+03    0.47007E-02   -0.75435E-03  7280   0.771E-01    0.237E-01
DAV:   6    -0.523151627709E+03   -0.80477E-04   -0.19984E-03  7248   0.311E-01    0.139E-01
DAV:   7    -0.523151602581E+03    0.25128E-04   -0.20105E-04  6768   0.130E-01    0.531E-02
DAV:   8    -0.523151595562E+03    0.70196E-05   -0.17856E-05  3848   0.491E-02    0.902E-03
DAV:   9    -0.523151594894E+03    0.66789E-06   -0.49445E-06  2904   0.192E-02
   1 F= -.52315159E+03 E0= -.52312791E+03  d E =-.473776E-01

IrO2, as DFT relaxed it:
P42/mnm; a 4.474, b 4.474, c 3.161, α 90.0, β 90.0, γ 90.0
Ir 2a 0.500 0.500 0.500
O 4f 0.691 0.691 0.000
Ir has 6 O at 1.95–1.99 Å.

The relaxation of IrO2 on the coarser k-mesh, printed by the script:
step   energy/eV  volume/Å³  force/(eV/Å)  pressure/GPa  cycles
   1  -134.26151     63.982        0.1291        -3.195      30
   2  -134.26945     63.284        0.0069         0.023      11

VASP's OSZICAR for IrO2, on the final 11×8×8 k-mesh:
       N       E                     dE             d eps       ncg     rms          rms(c)
DAV:   1     0.747653878862E+03    0.74765E+03   -0.39004E+04 15968   0.165E+03
DAV:   2    -0.108244990824E+03   -0.85590E+03   -0.78937E+03 20520   0.787E+02
DAV:   3    -0.168968589591E+03   -0.60724E+02   -0.58565E+02 23240   0.205E+02
DAV:   4    -0.170697265900E+03   -0.17287E+01   -0.17150E+01 21480   0.395E+01
DAV:   5    -0.170749073730E+03   -0.51808E-01   -0.51744E-01 21992   0.757E+00
DAV:   6    -0.170750761435E+03   -0.16877E-02   -0.16868E-02 22216   0.125E+00    0.961E+01
DAV:   7    -0.133854853542E+03    0.36896E+02   -0.11362E+01 19332   0.220E+01    0.634E+01
DAV:   8    -0.134528466793E+03   -0.67361E+00   -0.10607E+01 23800   0.320E+01    0.434E+01
DAV:   9    -0.134899418263E+03   -0.37095E+00   -0.84269E-01 20792   0.647E+00    0.468E+01
DAV:  10    -0.134568228604E+03    0.33119E+00   -0.28035E-01 22896   0.674E+00    0.370E+01
DAV:  11    -0.134144566591E+03    0.42366E+00   -0.89941E-01 23360   0.114E+01    0.222E+01
DAV:  12    -0.134270328087E+03   -0.12576E+00   -0.11789E-01 17668   0.257E+00    0.115E+01
DAV:  13    -0.134281623816E+03   -0.11296E-01   -0.43063E-02 23108   0.229E+00    0.600E+00
DAV:  14    -0.134280180006E+03    0.14438E-02   -0.11808E-02 23372   0.830E-01    0.353E+00
DAV:  15    -0.134282714175E+03   -0.25342E-02   -0.25483E-03 22232   0.543E-01    0.475E+00
DAV:  16    -0.134284834267E+03   -0.21201E-02   -0.17892E-03 21080   0.411E-01    0.152E+00
DAV:  17    -0.134285180102E+03   -0.34583E-03   -0.35537E-04 21396   0.165E-01    0.258E-01
DAV:  18    -0.134285260196E+03   -0.80095E-04   -0.20379E-04 22832   0.125E-01    0.460E-01
DAV:  19    -0.134285469271E+03   -0.20907E-03   -0.35858E-04 21788   0.166E-01    0.204E-01
DAV:  20    -0.134285507321E+03   -0.38049E-04   -0.31524E-05 18564   0.453E-02    0.637E-02
DAV:  21    -0.134285514848E+03   -0.75276E-05   -0.19853E-05 23184   0.409E-02    0.492E-02
DAV:  22    -0.134285517784E+03   -0.29356E-05   -0.37482E-06 10484   0.216E-02    0.326E-02
DAV:  23    -0.134285519101E+03   -0.13172E-05   -0.37721E-06 11384   0.173E-02
   1 F= -.13428552E+03 E0= -.13427856E+03  d E =-.139256E-01  mag=    -0.0013

PbO2, as DFT relaxed it:
P42/mnm; a 4.964, b 4.964, c 3.413, α 90.0, β 90.0, γ 90.0
Pb 2a 0.000 0.000 0.000
O 4f 0.307 0.307 0.000
Pb has 6 O at 2.16–2.18 Å.

The relaxation of PbO2 on the coarser k-mesh, printed by the script:
step   energy/eV  volume/Å³  force/(eV/Å)  pressure/GPa  cycles
   1  -140.24211     85.017        0.0891         -1.02       9
   2  -140.24897     84.122        0.0162         0.037      10

VASP's OSZICAR for PbO2, on the final 7×5×5 k-mesh:
       N       E                     dE             d eps       ncg     rms          rms(c)
DAV:   1    -0.140243327416E+03   -0.14024E+03   -0.12698E+00  3360   0.169E+01    0.930E-01
DAV:   2    -0.140243872630E+03   -0.54521E-03   -0.63475E-02  4072   0.312E+00    0.488E-01
DAV:   3    -0.140244463064E+03   -0.59043E-03   -0.38542E-03  3472   0.813E-01    0.128E-01
DAV:   4    -0.140244632277E+03   -0.16921E-03   -0.42183E-04  3864   0.206E-01    0.272E-02
DAV:   5    -0.140244623292E+03    0.89850E-05   -0.53127E-05  3728   0.153E-01    0.839E-03
DAV:   6    -0.140244625645E+03   -0.23534E-05   -0.41159E-06  2448   0.214E-02    0.327E-03
DAV:   7    -0.140244624386E+03    0.12592E-05   -0.84931E-07  1736   0.114E-02
   1 F= -.14024462E+03 E0= -.14024462E+03  d E =-.158590E-05

Ir3PbO6, as DFT relaxed it:
Cmmm; a 7.242, b 10.386, c 3.173, α 90.0, β 90.0, γ 90.0
Ir 2c 0.500 0.000 0.500
Ir 4e 0.250 0.250 0.000
Pb 2d 0.000 0.000 0.500
O 4i 0.500 0.675 0.000
O 8q 0.303 0.133 0.500
Ir has 4 or 6 O at 1.97–2.04 Å; Pb has 8 O at 2.41–2.59 Å.

The relaxation of Ir3PbO6 on the coarser k-mesh, printed by the script:
step   energy/eV  volume/Å³  force/(eV/Å)  pressure/GPa  cycles
   1  -257.24601    118.264        0.2118          1.56      29
   2  -257.25976     119.31        0.0072         0.033      12

VASP's OSZICAR for Ir3PbO6, on the final 10×6×6 k-mesh:
       N       E                     dE             d eps       ncg     rms          rms(c)
DAV:   1     0.141883091952E+04    0.14188E+04   -0.69777E+04 37788   0.246E+03
DAV:   2    -0.124047679649E+03   -0.15429E+04   -0.14670E+04 33032   0.107E+03
DAV:   3    -0.303632859270E+03   -0.17959E+03   -0.17086E+03 33236   0.344E+02
DAV:   4    -0.314947515012E+03   -0.11315E+02   -0.10963E+02 34712   0.943E+01
DAV:   5    -0.315576186605E+03   -0.62867E+00   -0.62239E+00 32152   0.194E+01
DAV:   6    -0.315607133352E+03   -0.30947E-01   -0.30811E-01 35480   0.440E+00    0.112E+02
DAV:   7    -0.254502303902E+03    0.61105E+02   -0.25974E+01 29560   0.322E+01    0.773E+01
DAV:   8    -0.257510111362E+03   -0.30078E+01   -0.17631E+01 37704   0.294E+01    0.529E+01
DAV:   9    -0.257400119396E+03    0.10999E+00   -0.10407E+00 32252   0.796E+00    0.433E+01
DAV:  10    -0.256929449335E+03    0.47067E+00   -0.19527E+00 35624   0.122E+01    0.995E+00
DAV:  11    -0.257180481595E+03   -0.25103E+00   -0.27085E-01 29288   0.337E+00    0.479E+00
DAV:  12    -0.257223832272E+03   -0.43351E-01   -0.49531E-02 33208   0.161E+00    0.211E+00
DAV:  13    -0.257228895389E+03   -0.50631E-02   -0.18896E-02 34316   0.101E+00    0.144E+00
DAV:  14    -0.257229484101E+03   -0.58871E-03   -0.86536E-03 32624   0.582E-01    0.661E-01
DAV:  15    -0.257230447425E+03   -0.96332E-03   -0.23363E-03 31328   0.281E-01    0.434E-01
DAV:  16    -0.257230859610E+03   -0.41219E-03   -0.12088E-03 32832   0.178E-01    0.250E-01
DAV:  17    -0.257231032918E+03   -0.17331E-03   -0.30311E-04 34088   0.127E-01    0.130E-01
DAV:  18    -0.257231116710E+03   -0.83792E-04   -0.30649E-04 31424   0.757E-02    0.628E-02
DAV:  19    -0.257231134470E+03   -0.17759E-04   -0.29634E-05 27140   0.254E-02    0.561E-02
DAV:  20    -0.257231221534E+03   -0.87065E-04   -0.67678E-04 26968   0.813E-02    0.490E-02
DAV:  21    -0.257231280378E+03   -0.58844E-04   -0.39780E-04 30536   0.616E-02    0.439E-02
DAV:  22    -0.257231334697E+03   -0.54318E-04   -0.12113E-03 26276   0.992E-02    0.431E-02
DAV:  23    -0.257231381036E+03   -0.46339E-04   -0.28167E-04 32128   0.548E-02    0.240E-02
DAV:  24    -0.257231396450E+03   -0.15414E-04   -0.54356E-04 26132   0.650E-02    0.173E-02
DAV:  25    -0.257231415749E+03   -0.19299E-04   -0.31229E-04 30504   0.524E-02    0.171E-02
DAV:  26    -0.257231424565E+03   -0.88165E-05   -0.15680E-04 28104   0.375E-02    0.124E-02
DAV:  27    -0.257231428811E+03   -0.42458E-05   -0.59467E-05 27024   0.257E-02    0.716E-03
DAV:  28    -0.257231429529E+03   -0.71801E-06   -0.41114E-05 22368   0.216E-02    0.352E-03
DAV:  29    -0.257231430852E+03   -0.13235E-05   -0.21395E-06 12784   0.129E-02
   1 F= -.25723143E+03 E0= -.25722440E+03  d E =-.140676E-01  mag=     0.0006

Ga2IrO5, as DFT relaxed it:
Cm; a 17.498, b 3.102, c 9.379, α 90.0, β 99.1, γ 90.0
Ga 2a 0.491 0.000 0.681
Ga 2a 0.321 0.500 0.611
Ga 2a 0.198 0.000 0.390
Ga 2a 0.327 0.000 0.930
Ga 2a 0.349 0.500 0.273
Ga 2a 0.158 0.000 0.712
Ir 2a 0.020 0.500 0.348
Ir 2a 0.190 0.500 0.049
Ir 2a 0.008 0.000 0.009
O 2a 0.236 0.000 0.599
O 2a 0.279 0.500 0.400
O 2a 0.102 0.500 0.691
O 2a 0.403 0.000 0.298
O 2a 0.205 0.000 0.911
O 2a 0.307 0.500 0.076
O 2a 0.436 0.000 0.000
O 2a 0.021 0.000 0.220
O 2a 0.495 0.500 0.794
O 2a 0.192 0.000 0.182
O 2a 0.321 0.500 0.813
O 2a 0.133 0.500 0.394
O 2a 0.388 0.000 0.600
O 2a 0.013 0.000 0.480
O 2a 0.078 0.500 0.015
Ga has 4 or 6 O at 1.82–2.15 Å; Ir has 6 O at 1.93–2.06 Å.

The relaxation of Ga2IrO5 on the coarser k-mesh, printed by the script:
step   energy/eV  volume/Å³  force/(eV/Å)  pressure/GPa  cycles
   1  -349.16666    249.447        0.3293         2.013      30
   2  -349.19997    251.176        0.1006        -0.045      18
   3  -349.20007    251.708        0.0599        -0.279      16
   4  -349.20207      251.3        0.0121        -0.048      15

VASP's OSZICAR for Ga2IrO5, on the final 11×4×4 k-mesh:
       N       E                     dE             d eps       ncg     rms          rms(c)
DAV:   1     0.463081248145E+04    0.46308E+04   -0.11642E+05 50408   0.255E+03
DAV:   2     0.628267780723E+03   -0.40025E+04   -0.38347E+04 52912   0.104E+03
DAV:   3    -0.342573669022E+03   -0.97084E+03   -0.90578E+03 62164   0.445E+02
DAV:   4    -0.450450394011E+03   -0.10788E+03   -0.10138E+03 71048   0.150E+02
DAV:   5    -0.455865919539E+03   -0.54155E+01   -0.52311E+01 72848   0.356E+01
DAV:   6    -0.456236922231E+03   -0.37100E+00   -0.36791E+00 95168   0.724E+00    0.114E+02
DAV:   7    -0.347131586413E+03    0.10911E+03   -0.72677E+01 70232   0.391E+01    0.809E+01
DAV:   8    -0.348214996040E+03   -0.10834E+01   -0.29335E+01 83536   0.280E+01    0.573E+01
DAV:   9    -0.349130496833E+03   -0.91550E+00   -0.35728E+00 74920   0.970E+00    0.412E+01
DAV:  10    -0.349079517241E+03    0.50980E-01   -0.22852E+00 72072   0.921E+00    0.129E+01
DAV:  11    -0.349113143999E+03   -0.33627E-01   -0.16288E+00 73952   0.534E+00    0.610E+00
DAV:  12    -0.349171867179E+03   -0.58723E-01   -0.45912E-01 72000   0.294E+00    0.376E+00
DAV:  13    -0.349196215648E+03   -0.24348E-01   -0.13075E-01 75496   0.146E+00    0.271E+00
DAV:  14    -0.349208586741E+03   -0.12371E-01   -0.52484E-02 80752   0.931E-01    0.208E+00
DAV:  15    -0.349211334786E+03   -0.27480E-02   -0.20983E-02 77688   0.612E-01    0.152E+00
DAV:  16    -0.349211384887E+03   -0.50101E-04   -0.71069E-03 82664   0.372E-01    0.938E-01
DAV:  17    -0.349210498798E+03    0.88609E-03   -0.24791E-03 82080   0.259E-01    0.571E-01
DAV:  18    -0.349209639859E+03    0.85894E-03   -0.13293E-03 80628   0.170E-01    0.208E-01
DAV:  19    -0.349209901528E+03   -0.26167E-03   -0.40957E-04 72696   0.127E-01    0.180E-01
DAV:  20    -0.349209716042E+03    0.18549E-03   -0.16923E-04 70528   0.640E-02    0.107E-01
DAV:  21    -0.349209568191E+03    0.14785E-03   -0.73508E-05 62900   0.427E-02    0.519E-02
DAV:  22    -0.349209584372E+03   -0.16181E-04   -0.42028E-05 56540   0.381E-02    0.370E-02
DAV:  23    -0.349209547999E+03    0.36372E-04   -0.13880E-05 40384   0.190E-02    0.167E-02
DAV:  24    -0.349209523292E+03    0.24707E-04   -0.65987E-06 39324   0.146E-02    0.121E-02
DAV:  25    -0.349209524723E+03   -0.14312E-05   -0.34828E-06 39232   0.105E-02
   1 F= -.34920952E+03 E0= -.34919992E+03  d E =-.192191E-01  mag=     0.8980

Ga2Ir2Pb4O13, as DFT relaxed it:
P1; a 7.204, b 7.220, c 10.273, α 89.5, β 88.9, γ 89.6
Ga 0.754 0.007 0.846
Ga 0.024 0.776 0.614
Ga 0.254 0.005 0.850
Ga 0.737 0.487 0.323
Ir 0.003 0.268 0.599
Ir 0.499 0.749 0.093
Ir 0.240 0.506 0.338
Ir 0.498 0.251 0.091
Pb 0.504 0.818 0.612
Pb 0.729 0.012 0.345
Pb 0.512 0.285 0.577
Pb 0.238 0.993 0.358
Pb 0.998 0.243 0.084
Pb 0.258 0.507 0.841
Pb 0.994 0.755 0.093
Pb 0.757 0.518 0.833
O 0.220 0.808 0.725
O 0.802 0.225 0.720
O 0.994 0.001 0.232
O 0.000 0.015 0.522
O 0.506 0.009 0.786
O 0.803 0.808 0.714
O 0.807 0.334 0.473
O 0.198 0.214 0.717
O 0.991 0.507 0.964
O 0.500 0.001 0.164
O 0.497 0.511 0.412
O 0.167 0.707 0.458
O 0.001 0.005 0.924
O 0.704 0.282 0.215
O 0.292 0.709 0.219
O 0.516 0.531 0.703
O 0.508 0.502 0.017
O 0.705 0.710 0.221
O 0.300 0.309 0.217
O 0.295 0.212 0.973
O 0.706 0.790 0.971
O 0.997 0.505 0.260
O 0.005 0.512 0.676
O 0.297 0.791 0.975
O 0.706 0.212 0.971
O 0.192 0.312 0.465
Ga has 5 or 6 O at 1.85–2.07 Å; Ir has 6 O at 1.90–2.02 Å; Pb has 4 to 8 O at 2.18–2.64 Å.

The relaxation of Ga2Ir2Pb4O13 on the coarser k-mesh, printed by the script:
step   energy/eV  volume/Å³  force/(eV/Å)  pressure/GPa  cycles
   1  -904.33664    524.653        0.3538         2.644      27
   2  -904.51113    533.513        0.2679         0.161      20
   3  -904.51479    535.757        0.2402        -0.313      19
   4   -904.5318    534.509        0.0577        -0.046      18
   5  -904.53265    534.197         0.024         0.103      16

VASP's OSZICAR for Ga2Ir2Pb4O13, on the final 5×5×4 k-mesh:
       N       E                     dE             d eps       ncg     rms          rms(c)
DAV:   1     0.107019678787E+05    0.10702E+05   -0.18603E+05 62136   0.302E+03
DAV:   2     0.240825812765E+04   -0.82937E+04   -0.77267E+04 59152   0.120E+03
DAV:   3    -0.399446241808E+03   -0.28077E+04   -0.26191E+04 64682   0.669E+02
DAV:   4    -0.104755461473E+04   -0.64811E+03   -0.61077E+03 89852   0.368E+02
DAV:   5    -0.110885588260E+04   -0.61301E+02   -0.57736E+02 93232   0.117E+02
DAV:   6    -0.111327553390E+04   -0.44197E+01   -0.42216E+01 93016   0.276E+01    0.139E+02
DAV:   7    -0.905403557004E+03    0.20787E+03   -0.80939E+01 87184   0.510E+01    0.972E+01
DAV:   8    -0.909826659289E+03   -0.44231E+01   -0.11435E+02 93496   0.386E+01    0.884E+01
DAV:   9    -0.907813284698E+03    0.20134E+01   -0.10753E+01 87584   0.144E+01    0.776E+01
DAV:  10    -0.903828688794E+03    0.39846E+01   -0.82537E+00 96488   0.164E+01    0.435E+01
DAV:  11    -0.906767886044E+03   -0.29392E+01   -0.33038E+00 88784   0.120E+01    0.293E+01
DAV:  12    -0.904431969599E+03    0.23359E+01   -0.25997E+00 92736   0.107E+01    0.741E+00
DAV:  13    -0.904541928067E+03   -0.10996E+00   -0.12291E+00 90688   0.358E+00    0.432E+00
DAV:  14    -0.904554052773E+03   -0.12125E-01   -0.10036E-01 93192   0.146E+00    0.294E+00
DAV:  15    -0.904551080993E+03    0.29718E-02   -0.26647E-02 95680   0.846E-01    0.252E+00
DAV:  16    -0.904554036198E+03   -0.29552E-02   -0.38502E-02 88688   0.850E-01    0.167E+00
DAV:  17    -0.904557342589E+03   -0.33064E-02   -0.29755E-02 92616   0.801E-01    0.872E-01
DAV:  18    -0.904558444376E+03   -0.11018E-02   -0.59657E-03 90368   0.359E-01    0.651E-01
DAV:  19    -0.904558448394E+03   -0.40184E-05   -0.36361E-03 94184   0.213E-01    0.429E-01
DAV:  20    -0.904558460939E+03   -0.12545E-04   -0.22419E-03 91296   0.163E-01    0.313E-01
DAV:  21    -0.904558569762E+03   -0.10882E-03   -0.13393E-03 87384   0.171E-01    0.238E-01
DAV:  22    -0.904558519916E+03    0.49846E-04   -0.44479E-04 81584   0.885E-02    0.177E-01
DAV:  23    -0.904558351911E+03    0.16801E-03   -0.97710E-04 75792   0.786E-02    0.846E-02
DAV:  24    -0.904558382763E+03   -0.30852E-04   -0.11041E-04 65272   0.501E-02    0.638E-02
DAV:  25    -0.904558380004E+03    0.27595E-05   -0.72534E-05 43944   0.326E-02
   1 F= -.90455838E+03 E0= -.90453501E+03  d E =-.467365E-01  mag=     0.5092

Ir2Pb2O7, as DFT relaxed it:
Fd-3m (origin choice 1); a 10.245, b 10.245, c 10.245, α 90.0, β 90.0, γ 90.0
Ir 16d 0.375 0.625 0.375
Pb 16c 0.375 0.125 0.375
O 48f 0.205 0.000 0.500
O 8a 0.250 0.250 0.250
Ir has 6 O at 1.99 Å; Pb has 8 O at 2.22–2.51 Å.

The relaxation of Ir2Pb2O7 on the coarser k-mesh, printed by the script:
step   energy/eV  volume/Å³  force/(eV/Å)  pressure/GPa  cycles
   1  -538.62596    273.393        0.1425        -2.625       9
   2  -538.68621     268.75         0.011        -0.216      13
   3  -538.81981     268.75        0.0864        -0.305      10
   4  -538.82469    268.848        0.0084          0.07      14

VASP's OSZICAR for Ir2Pb2O7, on the final 4×4×4 k-mesh:
       N       E                     dE             d eps       ncg     rms          rms(c)
DAV:   1    -0.538866088221E+03   -0.53887E+03   -0.41187E+00  3072   0.162E+01    0.644E+00
DAV:   2    -0.538844397177E+03    0.21691E-01   -0.50260E-01  3544   0.704E+00    0.635E+00
DAV:   3    -0.538821082069E+03    0.23315E-01   -0.15384E-01  3808   0.254E+00    0.533E+00
DAV:   4    -0.538826588424E+03   -0.55064E-02   -0.39463E-02  3720   0.126E+00    0.131E+00
DAV:   5    -0.538825253053E+03    0.13354E-02   -0.97926E-03  3864   0.830E-01    0.354E-01
DAV:   6    -0.538824699043E+03    0.55401E-03   -0.14799E-03  3536   0.291E-01    0.415E-01
DAV:   7    -0.538824699384E+03   -0.34112E-06   -0.18938E-04  3536   0.747E-02    0.190E-01
DAV:   8    -0.538824695321E+03    0.40630E-05   -0.20258E-05  2184   0.473E-02
   1 F= -.53882470E+03 E0= -.53882470E+03  d E =-.480632E-09

Pb3O4, as DFT relaxed it:
P42/mbc; a 8.821, b 8.821, c 6.608, α 90.0, β 90.0, γ 90.0
Pb 8h 0.161 0.856 0.500
Pb 4d 0.000 0.500 0.750
O 8h 0.863 0.406 0.500
O 8g 0.172 0.328 0.750
Pb has 3 or 6 O at 2.15–2.33 Å.

The relaxation of Pb3O4 on the coarser k-mesh, printed by the script:
step   energy/eV  volume/Å³  force/(eV/Å)  pressure/GPa  cycles
   1  -792.21768    529.253        0.0635        -1.133       9
   2  -792.27218    518.736         0.067        -0.239      11
   3  -792.28348    514.179        0.0127         0.021      11

VASP's OSZICAR for Pb3O4, on the final 4×3×3 k-mesh:
       N       E                     dE             d eps       ncg     rms          rms(c)
DAV:   1    -0.792292449395E+03   -0.79229E+03   -0.42459E+00  3940   0.185E+01    0.176E+00
DAV:   2    -0.792299025185E+03   -0.65758E-02   -0.68682E-01  5200   0.450E+00    0.923E-01
DAV:   3    -0.792303812054E+03   -0.47869E-02   -0.57298E-02  5504   0.125E+00    0.496E-01
DAV:   4    -0.792305543619E+03   -0.17316E-02   -0.11753E-02  5424   0.115E+00    0.182E-01
DAV:   5    -0.792305218675E+03    0.32494E-03   -0.21480E-03  5676   0.364E-01    0.432E-02
DAV:   6    -0.792305255480E+03   -0.36805E-04   -0.56985E-04  5392   0.149E-01    0.200E-02
DAV:   7    -0.792305257233E+03   -0.17535E-05   -0.32141E-05  2964   0.548E-02
   1 F= -.79230526E+03 E0= -.79230526E+03  d E =-.435818E-48
